# A shear to the peak of the stress for S1: ZnSb12O19

Its self-consistent runs, the preliminary ones and those for corrections included. Energies and band edges depend on the program, functional, cutoff and k-points. A gap that is reported also takes in k-points off these meshes
| Program | Functional | Cutoff (eV) | Cell | Å³/atom | k-points | Energy (eV) | Band edges on its mesh (eV) | Pressure (GPa) | Largest force (eV/Å) |
| --- | --- | --- | --- | --- | --- | --- | --- | --- | --- |
| Our DFT code | r2scan+rvv10 | 500 | Zn2Sb24O38 | 16.768 | 7 | −184165.93376 | 7.0127 9.9368 | −0.000 | 0.0044 |
| Our DFT code | r2scan+rvv10 | 500 | Zn2Sb24O38 | 16.768 | 23 | −184165.93378 | 7.0170 9.9386 | −0.000 | 0.0043 |
| Our DFT code | r2scan+rvv10 | 500 | Zn2Sb24O38 | 16.768 | 10 | −184165.92286 | 7.0190 9.9329 | 0.029 | 0.0019 |
| Our DFT code | r2scan+rvv10 | 500 | Zn2Sb24O38 | 16.936 | 10 | −184165.90695 | 6.8749 9.8156 | −0.261 | 0.0009 |
| Our DFT code | r2scan+rvv10 | 500 | Zn2Sb24O38 | 16.936 | 10 | −184165.89623 | 6.8828 9.8184 | −0.302 | 0.0013 |
| Our DFT code | r2scan+rvv10 | 500 | Zn2Sb24O38 | 16.936 | 10 | −184165.91211 | 6.8805 9.8168 | −0.193 | 0.0014 |
| Our DFT code | r2scan+rvv10 | 500 | Zn2Sb24O38 | 16.768 | 10 | −184165.91880 | 7.0204 9.9370 | 0.030 | 0.0010 |
| Our DFT code | r2scan+rvv10 | 500 | Zn2Sb24O38 | 16.768 | 10 | −184165.91405 | 7.0202 9.9319 | 0.059 | 0.0015 |
| Our DFT code | r2scan+rvv10 | 500 | Zn2Sb24O38 | 16.791 | 10 | −184165.92376 | 6.9988 9.9168 | −0.002 | 0.0021 |
| Our DFT code | r2scan+rvv10 | 500 | Zn2Sb24O38 | 16.859 | 10 | −184165.77600 | 6.9631 9.8589 | 0.009 | 0.0008 |
| Our DFT code | r2scan+rvv10 | 500 | Zn2Sb24O38 | 16.867 | 10 | −184165.77598 | 6.9563 9.8532 | −0.001 | 0.0008 |
| Our DFT code | r2scan+rvv10 | 500 | Zn2Sb24O38 | 16.968 | 10 | −184165.31130 | 6.9074 9.7781 | 0.038 | 0.0022 |
| Our DFT code | r2scan+rvv10 | 500 | Zn2Sb24O38 | 16.995 | 10 | −184165.31153 | 6.8849 9.7585 | 0.000 | 0.0009 |
| Our DFT code | r2scan+rvv10 | 500 | Zn2Sb24O38 | 17.123 | 10 | −184164.56246 | 6.8249 9.6657 | 0.051 | 0.0017 |
| Our DFT code | r2scan+rvv10 | 500 | Zn2Sb24O38 | 17.162 | 10 | −184164.56176 | 6.7961 9.6383 | 0.001 | 0.0018 |
| Our DFT code | r2scan+rvv10 | 500 | Zn2Sb24O38 | 17.327 | 10 | −184163.57393 | 6.7400 9.5105 | 0.060 | 0.0017 |
| Our DFT code | r2scan+rvv10 | 500 | Zn2Sb24O38 | 17.381 | 10 | −184163.58885 | 6.6708 9.4662 | 0.110 | 0.0024 |
| Our DFT code | r2scan+rvv10 | 500 | Zn2Sb24O38 | 17.629 | 10 | −184163.61205 | 6.4987 9.2857 | −0.124 | 0.0013 |
| Our DFT code | r2scan+rvv10 | 500 | Zn2Sb24O38 | 17.490 | 10 | −184163.63097 | 6.5938 9.3917 | 0.008 | 0.0019 |
| Our DFT code | r2scan+rvv10 | 500 | Zn2Sb24O38 | 17.490 | 10 | −184163.63443 | 6.5938 9.3940 | 0.003 | 0.0015 |
| Our DFT code | r2scan+rvv10 | 500 | Zn2Sb24O38 | 17.812 | 10 | −184163.07888 | 6.3343 9.0959 | 0.031 | 0.0009 |
| Our DFT code | r2scan+rvv10 | 500 | Zn2Sb24O38 | 17.864 | 10 | −184163.08959 | 6.2747 9.0670 | −0.005 | 0.0015 |
| Our DFT code | r2scan+rvv10 | 500 | Zn2Sb24O38 | 17.888 | 10 | −184163.09952 | 6.2543 9.0584 | −0.005 | 0.0012 |
| Our DFT code | r2scan+rvv10 | 500 | Zn2Sb24O38 | 17.889 | 10 | −184163.10059 | 6.2538 9.0581 | −0.002 | 0.0011 |
| Our DFT code | r2scan+rvv10 | 500 | Zn2Sb24O38 | 17.079 | 10 | −184164.97036 | 6.8366 9.6987 | −0.006 | 0.0015 |
| Our DFT code | r2scan+rvv10 | 500 | Zn2Sb24O38 | 17.327 | 10 | −184164.09900 | 6.7030 9.5103 | −0.094 | 0.0017 |
| Our DFT code | r2scan+rvv10 | 500 | Zn2Sb24O38 | 17.265 | 10 | −184164.09520 | 6.7504 9.5528 | −0.002 | 0.0022 |
| Our DFT code | r2scan+rvv10 | 500 | Zn2Sb24O38 | 17.260 | 10 | −184164.09158 | 6.7541 9.5555 | 0.005 | 0.0016 |
| Our DFT code | r2scan+rvv10 | 500 | Zn2Sb24O38 | 17.211 | 10 | −184164.33381 | 6.7737 9.5985 | 0.001 | 0.0017 |
| Our DFT code | r2scan+rvv10 | 500 | Zn2Sb24O38 | 17.376 | 10 | −184163.84804 | 6.6852 9.4728 | −0.081 | 0.0093 |
| Our DFT code | r2scan+rvv10 | 500 | Zn2Sb24O38 | 17.327 | 10 | −184163.84018 | 6.7226 9.5039 | −0.016 | 0.0079 |
